# The study of a defect in HSE06 for S1: Mg5Sb4S2O9

Its self-consistent runs, the preliminary ones and those for corrections included. Energies and band edges depend on the cutoff and k-points, and different programs and functionals share no zero. A gap that is reported also takes in k-points off these meshes
| Program | Functional | Cutoff (eV) | Cell | Å³/atom | k-points | Energy (eV) | Band edges on its mesh (eV) | Pressure (GPa) | Largest force (eV/Å) |
| --- | --- | --- | --- | --- | --- | --- | --- | --- | --- |
| Our DFT code | r2scan+rvv10 | 500 | Mg10Sb8O18S4 | 16.155 | 10 | −85119.37241 | 6.1597 8.9893 | −0.087 | 0.1417 |
| Our DFT code | r2scan+rvv10 | 500 | Mg10Sb8O18S4 | 16.160 | 10 | −85119.37764 | 6.1603 9.0038 | −0.012 | 0.0095 |
| Our DFT code | r2scan+rvv10 | 500 | Mg10Sb8O18S4 | 16.160 | 37 | −85119.37749 | 6.1758 8.9076 | −0.012 | 0.0095 |
| Our DFT code | r2scan (the frozen core as stored) | 500 | Mg10Sb8O18S4 | 16.160 | 10 | −85146.57961 | 6.1740 9.0524 | 0.825 | 0.0538 |
| Our DFT code | r2scan (the frozen core as stored) | 500 | Mg10Sb8O18S4 | 16.160 | 37 | −85146.57948 | 6.1893 8.9595 | 0.825 | 0.0537 |
| Our DFT code | r2scan (the frozen core as stored) | 500 | Mg10Sb8O18S4 | 16.160 | 37 | −85146.57948 | 6.1893 8.9595 |  |  |
| Our DFT code | hse06 (the frozen core as stored) | 500 | Mg10Sb8O18S4 | 16.160 | 6 | −84998.12966 | 5.8138 9.2034 |  |  |
| Our DFT code | r2scan (the frozen core as stored) | 500 | Mg10Sb8O18S4 | 16.160 | 22 | −85146.57950 | 6.1837 8.9773 | 0.825 | 0.0537 |
| VASP | r2scan | 420 | Mg10Sb8O18S4 | 16.160 | 22 | −466.78744 |  | −0.703 | 0.1115 |
| VASP | r2scan+rvv10 | 420 | Mg10Sb8O18S4 | 16.160 | 22 | −460.32948 |  | −1.446 | 0.1859 |
| Our DFT code | r2scan | 500 | Mg10Sb8O18S4 | 16.160 | 10 | −85146.58883 | 6.1758 9.0533 | 0.836 | 0.0516 |
| Our DFT code | r2scan | 500 | Mg10Sb8O18S4 | 16.160 | 37 | −85146.58870 | 6.1911 8.9601 | 0.836 | 0.0517 |
| Our DFT code | r2scan | 500 | Mg10Sb8O18S4 | 16.160 | 10 | −85146.58883 | 6.1758 9.0533 |  |  |
| Our DFT code | r2scan | 500 | Mg10Sb8O18S4 | 16.160 | 16 | −85146.58869 | 6.1785 9.0177 |  |  |

Its other runs
| Program | Run | Functional | Cutoff or basis | Atoms | k-mesh | Charge | Energy (eV) | Levels round the gap (eV) |
| --- | --- | --- | --- | --- | --- | --- | --- | --- |
| VASP | supercell | pbesol | 300 eV | 80 | one point |  | −476.08140 | 3.419 3.556 6.102 6.194 |
| VASP | supercell | pbesol | 300 eV | 79 | one point | +2 | −476.74878 | 3.389 3.539 5.756 5.963 |
| VASP | supercell | pbesol | 300 eV | 79 | one point | +2 | −476.38843 | 3.398 3.520 5.441 5.764 |
| VASP | supercell | pbesol | 300 eV | 79 | one point | +2 | −476.08764 | 3.422 3.534 5.631 5.876 |
| VASP | supercell | pbesol | 300 eV | 79 | one point |  | −466.58919 | 3.451 4.591 5.954 6.069 |
| VASP | supercell | pbesol | 300 eV | 79 | one point |  | −466.58985 | 3.450 4.576 5.946 6.066 |
| VASP | supercell | pbesol | 300 eV | 79 | one point | -2 | −455.80723 | 4.497 4.910 5.976 6.027 |
| VASP | supercell | pbesol | 300 eV | 79 | one point | -2 | −455.80596 | 4.495 4.909 5.979 6.025 |
| VASP | supercell | pbesol | 300 eV | 79 | one point |  | −466.58821 | 3.453 4.606 5.963 6.058 |
| VASP | supercell | pbesol | 300 eV | 79 | one point |  | −466.59038 | 3.450 4.603 5.959 6.063 |
| VASP | supercell | pbesol | 300 eV | 79 | one point | -1 | −460.76850 | 4.535 5.636 6.027 6.047; 3.426 4.604 5.877 6.049 |
| VASP | supercell | pbesol | 300 eV | 79 | one point | -1 | −460.77740 | 4.279 4.444 6.025 6.063; 3.562 4.420 5.028 6.031 |
| VASP | supercell | pbesol | 300 eV | 79 | one point | -1 | −460.76683 | 4.532 5.639 6.025 6.043; 3.430 4.600 5.878 6.047 |
| VASP | supercell | pbesol | 300 eV | 79 | one point | +1 | −471.22138 | 3.488 5.302 5.920 6.071; 3.352 3.499 5.728 5.988 |
| VASP | supercell | pbesol | 300 eV | 79 | one point | +1 | −471.29754 | 3.485 4.255 5.872 5.995; 3.351 3.494 4.988 5.966 |
| VASP | supercell | pbesol | 300 eV | 79 | one point | +1 | −471.22144 | 3.489 5.289 5.915 6.064; 3.351 3.499 5.718 5.985 |
| VASP | supercell | r2scan+rvv10 | 420 eV | 80 | one point |  | −920.63424 | 3.083 3.241 6.149 6.239 |
| VASP | supercell | r2scan+rvv10 | 420 eV | 79 | one point | +2 | −919.87790 | 3.049 3.230 5.699 5.985 |
| VASP | supercell | r2scan+rvv10 | 420 eV | 79 | one point |  | −910.18690 | 3.133 4.408 6.026 6.118 |
| VASP | supercell | r2scan+rvv10 | 420 eV | 79 | one point | -2 | −899.54728 | 4.322 4.795 6.050 6.106 |
| VASP | supercell | r2scan+rvv10 | 420 eV | 79 | one point | -1 | −904.53588 | 4.063 4.135 6.085 6.144; 3.285 4.243 5.237 6.094 |
| VASP | supercell | r2scan+rvv10 | 420 eV | 79 | one point | +1 | −914.79636 | 3.167 3.795 5.909 6.038; 3.014 3.180 5.036 6.012 |
| VASP | supercell | pbesol | 300 eV | 80 | one point |  | −476.07913 | 3.419 3.554 6.098 6.187 |
| VASP | supercell | hse06 | 420 eV | 79 | one point | +2 | −553.80721 | 2.624 2.825 5.935 6.213 |
| VASP | supercell | hse06 | 420 eV | 80 | one point |  | −555.44611 | 2.655 2.833 6.367 6.480 |
| VASP | supercell | hse06 | 420 eV | 79 | one point | +1 | −548.60757 | 2.755 3.405 6.083 6.258; 2.585 2.771 5.218 6.233 |
| VASP | supercell | hse06 | 420 eV | 79 | one point |  | −544.02155 | 2.722 4.091 6.247 6.331 |
| VASP | supercell | hse06 | 420 eV | 79 | one point | -1 | −538.32917 | 3.715 3.823 6.297 6.365; 2.876 3.933 5.412 6.306 |
| VASP | supercell | hse06 | 420 eV | 79 | one point | -2 | −533.33101 | 4.049 4.552 6.254 6.323 |
